# Local structure and the atoms' vibrations: Lu2Cr3I12F3, polymorph S8

The nominal charges in Lu2Cr3I12F3 are Lu +3, Cr +3, I -1 and F -1.

Local structure and the atoms' vibrations of polymorph S8: near contacts, from the learned potential's harmonic phonons
| Pair | Contacts in the primitive cell | Mean length (Å) | Static variance (Å²) | Thermal σ² at 20 K (Å²) | At 300 K | Range of lengths (Å) | Range of σ² at 300 K |
| --- | --- | --- | --- | --- | --- | --- | --- |
| F–F | 2 | 2.488 | 0.0000 | 0.0043 | 0.0064 | 2.488 to 2.488 | 0.0064 to 0.0064 |
| I–F | 2 | 3.264 | 0.0000 | 0.0041 | 0.0099 | 3.258 to 3.269 | 0.0098 to 0.0100 |
| Lu–F | 12 | 2.135 | 0.0000 | 0.0026 | 0.0039 | 2.125 to 2.143 | 0.0037 to 0.0041 |
| Cr–I | 36 | 2.718 | 0.0002 | 0.0023 | 0.0057 | 2.698 to 2.750 | 0.0052 to 0.0065 |
| Lu–I | 12 | 2.973 | 0.0001 | 0.0018 | 0.0064 | 2.953 to 2.990 | 0.0059 to 0.0071 |

The atoms' vibrations in S8, where β is the reduced partition function ratio for a nominal isotope one unit heavier than the element's mean mass
| Element | Kinetic energy at 300 K (meV) | Mean force constant (N/m) | 1000 ln β per mass unit at 300 K | At 600 K |
| --- | --- | --- | --- | --- |
| F | 45.77 | 111 | 13.52 | 3.52 |
| Cr | 42.38 | 151 | 2.63 | 0.67 |
| I | 39.49 | 72 | 0.22 | 0.05 |
| Lu | 40.27 | 212 | 0.33 | 0.08 |

Limits and warnings
The motion is harmonic, so the peaks are symmetric. These values have no error bar of their own.
The potential has no spins, so magnetic order, its heat capacity and its coupling to the lattice are left out.
No separate long-range electric term is added to the phonons, so the splitting of longitudinal from transverse optical modes is missing at Γ and rough near it.
A shell ends at the widest gap in its distances that begins within 1.35 times the shortest. For loose contacts a small change of structure can move that end far, so their counts and means can't be compared between polymorphs. The F–F contacts stop at 2.488 Å, and the next is at 3.155 Å. The I–F contacts stop at 3.269 Å, and the next is at 3.534 Å.

Wall time and hardware
The phonons, the pair distributions and the neutron spectra together, in the learned potential, for S8 (40 atoms in the cell): 28 s on one H100 and 20 CPU cores, both shared with up to five other calculations.
